# A search for the first reaction for S227: MoXeO3

Its self-consistent runs, the preliminary ones and those for corrections included. Energies and band edges depend on the cutoff and k-points, and different programs and functionals share no zero
| Program | Functional | Cutoff (eV) | Cell | Å³/atom | k-points | Energy (eV) | Pressure (GPa) | Largest force (eV/Å) |
| --- | --- | --- | --- | --- | --- | --- | --- | --- |
| VASP | r2scan+rvv10 (spin) | 500 | Xe4 | 72.610 | 8 | −93.58586 |  | 0.0000 |
| VASP | r2scan+rvv10 | 600 | Xe4 | 57.810 | 4 | −93.69033 | −0.002 | 0.0000 |
| VASP | r2scan+rvv10 | 600 | Xe4 | 57.743 | 8 | −93.69119 | −0.000 | 0.0000 |
| VASP | r2scan+rvv10 | 600 | Xe4 | 57.743 | 16 | −93.69341 | −0.006 | 0.0000 |
| VASP | r2scan+rvv10 (spin) | 500 | Mo8O24 | 13.628 | 8 | −418.47208 |  | 0.2303 |
| VASP | r2scan+rvv10 | 600 | Mo8O24 | 12.760 | 5 | −418.72738 | 0.097 | 0.0213 |
| VASP | r2scan+rvv10 | 600 | Mo8O24 | 12.760 | 20 | −418.75493 | 0.045 | 0.0512 |
| VASP | r2scan+rvv10 (spin) | 500 | Xe2 | 71.312 | 8 | −46.79944 |  | 0.0000 |
| VASP | r2scan+rvv10 | 600 | Xe2 | 57.762 | 8 | −46.84561 | −0.001 | 0.0000 |
| VASP | r2scan+rvv10 | 600 | Xe2 | 57.739 | 8 | −46.84560 | 0.002 | 0.0000 |
| VASP | r2scan+rvv10 | 600 | Xe2 | 57.739 | 24 | −46.84673 | −0.006 | 0.0000 |
| VASP | r2scan+rvv10 (spin) | 500 | Mo4O12 | 13.665 | 10 | −209.17917 |  | 0.2299 |
| VASP | r2scan+rvv10 | 600 | Mo4O12 | 12.646 | 8 | −209.39444 | −0.119 | 0.0109 |
| VASP | r2scan+rvv10 | 600 | Mo4O12 | 12.620 | 8 | −209.39530 | 0.013 | 0.0112 |
| VASP | r2scan+rvv10 | 600 | Mo4O12 | 12.620 | 33 | −209.39897 | −0.002 | 0.0308 |
| VASP | r2scan+rvv10 (spin) | 500 | Mo4O12 | 12.693 | 10 | −208.95015 |  | 0.0631 |
| VASP | r2scan+rvv10 | 600 | Mo4O12 | 12.359 | 8 | −208.99247 | −0.015 | 0.0135 |
| VASP | r2scan+rvv10 | 600 | Mo4O12 | 12.359 | 32 | −209.00027 | −0.042 | 0.0364 |
| VASP | r2scan+rvv10 (spin) | 500 | Ge2O4 | 9.317 | 24 | −61.27382 |  | 0.2154 |
| VASP | r2scan+rvv10 | 600 | Ge2O4 | 9.285 | 16 | −61.29690 | −0.192 | 0.0018 |
| VASP | r2scan+rvv10 | 600 | Ge2O4 | 9.285 | 72 | −61.30058 | 0.066 | 0.0069 |
| VASP | r2scan+rvv10 (spin) | 500 | Mo16O44 | 14.506 | 6 | −807.49900 |  | 0.3251 |
| VASP | r2scan+rvv10 (spin) | 600 | Mo16O44 | 14.674 | 6 | −807.84219 | −0.006 | 0.0300 |
| VASP | r2scan+rvv10 (spin) | 600 | Mo16O44 | 14.673 | 6 | −807.84218 | −0.016 | 0.0301 |
| VASP | r2scan+rvv10 (spin) | 500 | Mo16O44 | 14.674 | 8 | −807.51841 |  | 0.0961 |
| VASP | r2scan+rvv10 | 500 | Mo16O44 | 14.674 | 8 | −807.41122 |  | 0.0735 |
| VASP | r2scan+rvv10 (spin) | 500 | Mo16O44 | 14.674 | 8 | −807.50428 |  | 0.1048 |
| VASP | r2scan+rvv10 (spin) | 500 | Mo16O44 | 14.674 | 8 | −807.45642 |  | 0.0725 |
| VASP | r2scan+rvv10 (spin) | 500 | Mo16O44 | 14.674 | 8 | −807.45601 |  | 0.0728 |
| VASP | r2scan+rvv10 (spin) | 500 | Mo16O44 | 14.674 | 8 | −807.51859 |  | 0.0946 |
| VASP | r2scan+rvv10 (spin) | 500 | Mo16O44 | 14.674 | 8 | −807.51864 |  | 0.0951 |
| VASP | r2scan+rvv10 (spin) | 600 | Mo16O44 | 14.674 | 21 | −807.80134 | −0.017 | 0.0377 |
| VASP | r2scan+rvv10 (spin) | 600 | Mo16O44 | 14.674 | 21 | −807.80134 | −0.011 | 0.0377 |
| VASP | r2scan+rvv10 (spin) | 500 | Mo4O8 | 10.994 | 15 | −178.68753 |  | 0.0828 |
| VASP | r2scan+rvv10 | 600 | Mo4O8 | 10.893 | 26 | −178.70303 | 0.091 | 0.0279 |
| VASP | r2scan+rvv10 (spin) | 500 | Mo4O8 | 10.893 | 33 | −178.68948 |  | 0.0995 |
| VASP | r2scan+rvv10 | 500 | Mo4O8 | 10.893 | 33 | −178.68948 |  | 0.1004 |
| VASP | r2scan+rvv10 (spin) | 500 | Mo4O8 | 10.893 | 33 | −178.68772 |  | 0.0651 |
| VASP | r2scan+rvv10 (spin) | 500 | Mo4O8 | 10.893 | 33 | −178.68948 |  | 0.1014 |
| VASP | r2scan+rvv10 | 600 | Mo4O8 | 10.893 | 108 | −178.70718 | 0.082 | 0.1043 |
| VASP | r2scan+rvv10 (spin) | 500 | Mo18O50 | 15.200 | 6 | −911.78116 |  | 0.5135 |
| VASP | r2scan+rvv10 (spin) | 600 | Mo18O50 | 14.729 | 6 | −912.45081 | −0.016 | 0.0238 |
| VASP | r2scan+rvv10 (spin) | 600 | Mo18O50 | 14.729 | 6 | −912.45085 | −0.014 | 0.0241 |
| VASP | r2scan+rvv10 (spin) | 500 | Mo18O50 | 14.729 | 8 | −912.09537 |  | 0.0886 |
| VASP | r2scan+rvv10 | 500 | Mo18O50 | 14.729 | 8 | −911.99238 |  | 0.0683 |
| VASP | r2scan+rvv10 (spin) | 500 | Mo18O50 | 14.729 | 8 | −912.09521 |  | 0.0876 |
| VASP | r2scan+rvv10 (spin) | 500 | Mo18O50 | 14.729 | 8 | −912.09084 |  | 0.0917 |
| VASP | r2scan+rvv10 (spin) | 500 | Mo18O50 | 14.729 | 10 | −912.06619 |  | 0.0913 |
| VASP | r2scan+rvv10 (spin) | 500 | Mo18O50 | 14.729 | 8 | −912.09509 |  | 0.0880 |
| VASP | r2scan+rvv10 (spin) | 500 | Mo18O50 | 14.729 | 8 | −912.09512 |  | 0.0875 |
| VASP | r2scan+rvv10 | 600 | Mo18O50 | 14.729 | 18 | −912.30134 | 0.010 | 0.0560 |
| VASP | r2scan+rvv10 (spin) | 500 | Mo17O47 | 13.622 | 5 | −859.38102 |  | 0.8182 |
